# A search for hops corrected by DFT for CaMgH2S: Ca5Mg4H14S2

Its self-consistent runs
| Program | Functional | Cutoff (eV) | Cell | Å³/atom | k-points | Energy (eV) | Pressure (GPa) | Largest force (eV/Å) |
| --- | --- | --- | --- | --- | --- | --- | --- | --- |
| VASP | r2scan+rvv10 (charge +1) | 600 | Ca12Mg12H23S12 | 13.931 | 1 | −435.18072 | −1.514 | 0.2182 |
| VASP | r2scan+rvv10 (charge +1) | 600 | Ca12Mg12H23S12 | 13.931 | 1 | −435.19868 | −1.433 | 0.1614 |
| VASP | r2scan+rvv10 (charge +1) | 600 | Ca12Mg12H23S12 | 13.931 | 1 | −431.28898 | −0.034 | 0.6959 |
| VASP | r2scan+rvv10 (charge +1) | 600 | Ca12Mg12H23S12 | 13.931 | 1 | −431.35921 | 0.104 | 0.2383 |
| VASP | r2scan+rvv10 (charge +1) | 600 | Ca12Mg12H23S12 | 13.931 | 1 | −431.43432 | 0.034 | 0.7036 |
| VASP | r2scan+rvv10 (charge +1) | 600 | Ca12Mg12H23S12 | 13.931 | 1 | −430.88788 | 0.185 | 0.3603 |
| VASP | r2scan+rvv10 (charge +1) | 600 | Ca12Mg12H23S12 | 13.931 | 1 | −430.96137 | 0.324 | 0.1939 |
| VASP | r2scan+rvv10 (charge +1) | 600 | Ca12Mg12H23S12 | 13.931 | 1 | −430.98185 | 0.255 | 0.0750 |
| VASP | r2scan+rvv10 (charge +1) | 600 | Ca12Mg12H23S12 | 13.931 | 1 | −430.69680 | −0.921 | 0.6850 |
| VASP | r2scan+rvv10 (charge +1) | 600 | Ca12Mg12H23S12 | 13.931 | 1 | −430.78718 | −0.946 | 0.3415 |
| VASP | r2scan+rvv10 (charge +1) | 600 | Ca12Mg12H23S12 | 13.931 | 1 | −430.79609 | −0.958 | 0.6771 |
| VASP | r2scan+rvv10 (charge +1) | 600 | Ca12Mg12H23S12 | 13.931 | 1 | −430.77784 | −0.817 | 0.5317 |
| VASP | r2scan+rvv10 (charge +1) | 600 | Ca12Mg12H23S12 | 13.931 | 1 | −430.81154 | −0.870 | 0.0550 |
| VASP | r2scan+rvv10 (charge +1) | 600 | Ca12Mg12H23S12 | 13.931 | 1 | −430.84509 | −0.879 | 0.4126 |
